# Excerpts of the magnetic runs: PtPb3Cl10

The nominal charges in PtPb3Cl10 are Pt +4, Pb +2 and Cl -1.

Starting structure, polymorph S1, as r²SCAN+rVV10 relaxed it
atoms  volume (Å³ an atom)
28     26.818

Our DFT code, linear response in r²SCAN+U, polymorph S1, in a first state, with U in = Pt 4.0 eV, cell repeated 1×1×1
Crystal: 28 atoms, lattice volume = 750.908 Å³
Pt (atom 20 and its equivalents): n₀ = 8.3813, χ₀ = -0.2385 eV⁻¹, χ = -0.1247 eV⁻¹, U = 3.825 eV
Pt (atom 21 and its equivalents): n₀ = 8.3833, χ₀ = -0.2408 eV⁻¹, χ = -0.1251 eV⁻¹, U = 3.838 eV

U by element, polymorph S1. The U used comes from the state before the last search, as the mean over that element's sites, and the last column is how far it moves when recalculated in that search's lowest state
element  U used (eV)  from             change (eV)
Pt       3.83         linear response  no usable value

Occupation-matrix control in r²SCAN+U, polymorph S1, Pt with 6 electrons: 9 of 9 starts converged, and the lowest 9 end within 1 meV an ion of each other
above lowest (eV an ion)  gap (eV)  moments (μB)
0.0000                    1.97      Pt -0.00,+0.00

Our DFT code, U-ramping in r²SCAN+U, polymorph S1 (some columns)
ramp step   1: up U = 0.0000 eV  F+E_penalty+E_count = -118300.19988763 eV  (n_scf = 17, accepted)
ramp step   2: up U = 0.2500 eV  F+E_penalty+E_count = -118299.94515835 eV  (n_scf = 7, accepted)
ramp step   3: up U = 0.5000 eV  F+E_penalty+E_count = -118299.69077072 eV  (n_scf = 8, accepted)
ramp step   4: up U = 1.0000 eV  F+E_penalty+E_count = -118299.18300413 eV  (n_scf = 9, accepted)
ramp step   5: up U = 1.5000 eV  F+E_penalty+E_count = -118298.67655987 eV  (n_scf = 9, accepted)
ramp step   6: up U = 2.2500 eV  F+E_penalty+E_count = -118297.91932800 eV  (n_scf = 9, accepted)
ramp step   7: up U = 3.0000 eV  F+E_penalty+E_count = -118297.16497819 eV  (n_scf = 9, accepted)
ramp step   8: up U = 3.7500 eV  F+E_penalty+E_count = -118296.41349088 eV  (n_scf = 9, accepted)
ramp step   9: up U = 3.8300 eV  F+E_penalty+E_count = -118296.33350119 eV  (n_scf = 7, accepted)

The routes to the ground state at that U, polymorph S1. Each is named for its start, which the run is free to leave. The fillings tried have the nominal charge's count of electrons, or one within an electron of it. Where none of them beat the state that the search began with, an element's lowest filling is that state's
route                          E (eV)        gap (eV)  moments (μB)
lowest of all                  -118296.3335  1.968     Pt +0.00,+0.00
each element's lowest filling  -118296.3335  1.968     Pt +0.00,+0.00
Our code's search              -118296.3335  1.968     Pt +0.00,+0.00
U-ramping                      -118296.3335  1.968     Pt +0.00,+0.00

Starting structure, polymorph S11, as r²SCAN+rVV10 relaxed it
atoms  volume (Å³ an atom)
56     26.717

Our DFT code, linear response in r²SCAN+U, polymorph S11, in a first state, with U in = Pt 4.0 eV, cell repeated 1×1×1
Crystal: 56 atoms, lattice volume = 1496.166 Å³
Pt (atom 40 and its equivalents): n₀ = 8.3881, χ₀ = -0.2400 eV⁻¹, χ = -0.1249 eV⁻¹, U = 3.839 eV
Pt (atom 41 and its equivalents): n₀ = 8.3931, χ₀ = -0.2393 eV⁻¹, χ = -0.1244 eV⁻¹, U = 3.861 eV
Pt (atom 42 and its equivalents): n₀ = 8.3873, χ₀ = -0.2398 eV⁻¹, χ = -0.1249 eV⁻¹, U = 3.834 eV
Pt (atom 43 and its equivalents): n₀ = 8.3883, χ₀ = -0.2395 eV⁻¹, χ = -0.1247 eV⁻¹, U = 3.844 eV

U by element, polymorph S11. The U used comes from the state before the last search, as the mean over that element's sites, and the last column is how far it moves when recalculated in that search's lowest state
element  U used (eV)  from             change (eV)
Pt       3.84         linear response  no usable value

Occupation-matrix control in r²SCAN+U, polymorph S11, Pt with 6 electrons: 9 of 9 starts converged, and the lowest 9 end within 1 meV an ion of each other
above lowest (eV an ion)  gap (eV)  moments (μB)
0.0000                    1.69      Pt |m| 0.00 to 0.00

Our DFT code, U-ramping in r²SCAN+U, polymorph S11 (some columns)
ramp step   1: up U = 0.0000 eV  F+E_penalty+E_count = -236600.36831662 eV  (n_scf = 18, accepted)
ramp step   2: up U = 0.2500 eV  F+E_penalty+E_count = -236599.86033216 eV  (n_scf = 8, accepted)
ramp step   3: up U = 0.5000 eV  F+E_penalty+E_count = -236599.35300483 eV  (n_scf = 8, accepted)
ramp step   4: up U = 1.0000 eV  F+E_penalty+E_count = -236598.34029649 eV  (n_scf = 9, accepted)
ramp step   5: up U = 1.5000 eV  F+E_penalty+E_count = -236597.33014930 eV  (n_scf = 9, accepted)
ramp step   6: up U = 2.2500 eV  F+E_penalty+E_count = -236595.81966657 eV  (n_scf = 9, accepted)
ramp step   7: up U = 3.0000 eV  F+E_penalty+E_count = -236594.31482085 eV  (n_scf = 9, accepted)
ramp step   8: up U = 3.7500 eV  F+E_penalty+E_count = -236592.81560204 eV  (n_scf = 10, accepted)
ramp step   9: up U = 3.8400 eV  F+E_penalty+E_count = -236592.63607514 eV  (n_scf = 7, accepted)

The routes to the ground state at that U, polymorph S11. Each is named for its start, which the run is free to leave. The fillings tried have the nominal charge's count of electrons, or one within an electron of it. Where none of them beat the state that the search began with, an element's lowest filling is that state's
route                          E (eV)         gap (eV)  moments (μB)
lowest of all                  -236592.63608  1.685     Pt +0.00,-0.00,-0.00,+0.00
each element's lowest filling  -236592.63607  1.685     Pt +0.00,+0.00,+0.00,+0.00
Our code's search              -236592.63607  1.685     Pt +0.00,+0.00,+0.00,+0.00
U-ramping                      -236592.63608  1.685     Pt +0.00,-0.00,-0.00,+0.00

Starting structure, polymorph S12, as r²SCAN+rVV10 relaxed it
atoms  volume (Å³ an atom)
28     26.635

Our DFT code, linear response in r²SCAN+U, polymorph S12, in a first state, with U in = Pt 4.0 eV, cell repeated 1×1×1
Crystal: 28 atoms, lattice volume = 745.778 Å³
Pt (atom 20 and its equivalents): n₀ = 8.3910, χ₀ = -0.2398 eV⁻¹, χ = -0.1249 eV⁻¹, U = 3.838 eV

U by element, polymorph S12. The U used comes from the state before the last search, as the mean over that element's sites, and the last column is how far it moves when recalculated in that search's lowest state
element  U used (eV)  from             change (eV)
Pt       3.84         linear response  no usable value

Occupation-matrix control in r²SCAN+U, polymorph S12, Pt with 6 electrons: 9 of 9 starts converged, and the lowest 9 end within 1 meV an ion of each other
above lowest (eV an ion)  gap (eV)  moments (μB)
0.0000                    2.11      Pt -0.00,-0.00

Our DFT code, U-ramping in r²SCAN+U, polymorph S12 (some columns)
ramp step   1: up U = 0.0000 eV  F+E_penalty+E_count = -118300.23129984 eV  (n_scf = 17, accepted)
ramp step   2: up U = 0.2500 eV  F+E_penalty+E_count = -118299.97679270 eV  (n_scf = 8, accepted)
ramp step   3: up U = 0.5000 eV  F+E_penalty+E_count = -118299.72263359 eV  (n_scf = 8, accepted)
ramp step   4: up U = 1.0000 eV  F+E_penalty+E_count = -118299.21534380 eV  (n_scf = 9, accepted)
ramp step   5: up U = 1.5000 eV  F+E_penalty+E_count = -118298.70940355 eV  (n_scf = 9, accepted)
ramp step   6: up U = 2.2500 eV  F+E_penalty+E_count = -118297.95298061 eV  (n_scf = 9, accepted)
ramp step   7: up U = 3.0000 eV  F+E_penalty+E_count = -118297.19950553 eV  (n_scf = 9, accepted)
ramp step   8: up U = 3.7500 eV  F+E_penalty+E_count = -118296.44896114 eV  (n_scf = 9, accepted)
ramp step   9: up U = 3.8400 eV  F+E_penalty+E_count = -118296.35909287 eV  (n_scf = 7, accepted)

The routes to the ground state at that U, polymorph S12. Each is named for its start, which the run is free to leave. The fillings tried have the nominal charge's count of electrons, or one within an electron of it. Where none of them beat the state that the search began with, an element's lowest filling is that state's
route                          E (eV)         gap (eV)  moments (μB)
lowest of all                  -118296.35909  2.114     Pt -0.00,-0.00
each element's lowest filling  -118296.35909  2.114     Pt +0.00,+0.00
Our code's search              -118296.35909  2.114     Pt +0.00,+0.00
U-ramping                      -118296.35909  2.114     Pt -0.00,-0.00

Starting structure, polymorph S157, as r²SCAN+rVV10 relaxed it
atoms  volume (Å³ an atom)
28     26.396

Our DFT code, linear response in r²SCAN+U, polymorph S157, in a first state, with U in = Pt 4.0 eV, cell repeated 1×1×1
Crystal: 28 atoms, lattice volume = 739.082 Å³
Pt (atom 20 and its equivalents): n₀ = 8.3995, χ₀ = -0.2382 eV⁻¹, χ = -0.1236 eV⁻¹, U = 3.891 eV
Pt (atom 21 and its equivalents): n₀ = 8.3903, χ₀ = -0.2402 eV⁻¹, χ = -0.1247 eV⁻¹, U = 3.856 eV

U by element, polymorph S157. The U used comes from the state before the last search, as the mean over that element's sites, and the last column is how far it moves when recalculated in that search's lowest state
element  U used (eV)  from             change (eV)
Pt       3.87         linear response  no usable value

Occupation-matrix control in r²SCAN+U, polymorph S157, Pt with 6 electrons: 9 of 9 starts converged, and the lowest 9 end within 1 meV an ion of each other
above lowest (eV an ion)  gap (eV)  moments (μB)
0.0000                    1.67      Pt -0.00,+0.00

Our DFT code, U-ramping in r²SCAN+U, polymorph S157 (some columns)
ramp step   1: up U = 0.0000 eV  F+E_penalty+E_count = -118299.94420950 eV  (n_scf = 17, accepted)
ramp step   2: up U = 0.2500 eV  F+E_penalty+E_count = -118299.68962243 eV  (n_scf = 7, accepted)
ramp step   3: up U = 0.5000 eV  F+E_penalty+E_count = -118299.43538655 eV  (n_scf = 8, accepted)
ramp step   4: up U = 1.0000 eV  F+E_penalty+E_count = -118298.92795487 eV  (n_scf = 9, accepted)
ramp step   5: up U = 1.5000 eV  F+E_penalty+E_count = -118298.42189134 eV  (n_scf = 9, accepted)
ramp step   6: up U = 2.2500 eV  F+E_penalty+E_count = -118297.66532521 eV  (n_scf = 9, accepted)
ramp step   7: up U = 3.0000 eV  F+E_penalty+E_count = -118296.91176461 eV  (n_scf = 9, accepted)
ramp step   8: up U = 3.7500 eV  F+E_penalty+E_count = -118296.16119944 eV  (n_scf = 9, accepted)
ramp step   9: up U = 3.8700 eV  F+E_penalty+E_count = -118296.04138757 eV  (n_scf = 7, accepted)

The routes to the ground state at that U, polymorph S157. Each is named for its start, which the run is free to leave. The fillings tried have the nominal charge's count of electrons, or one within an electron of it. Where none of them beat the state that the search began with, an element's lowest filling is that state's
route                          E (eV)         gap (eV)  moments (μB)
lowest of all                  -118296.04139  1.666     Pt -0.00,+0.00
each element's lowest filling  -118296.04139  1.666     Pt +0.00,+0.00
Our code's search              -118296.04139  1.666     Pt +0.00,+0.00
U-ramping                      -118296.04139  1.666     Pt -0.00,+0.00

Starting structure, polymorph S2, as r²SCAN+rVV10 relaxed it
atoms  volume (Å³ an atom)
42     26.803

Our DFT code, linear response in r²SCAN+U, polymorph S2, in a first state, with U in = Pt 4.0 eV, cell repeated 1×1×1
Crystal: 42 atoms, lattice volume = 1125.708 Å³
Pt (atom 30 and its equivalents): n₀ = 8.3820, χ₀ = -0.2396 eV⁻¹, χ = -0.1251 eV⁻¹, U = 3.821 eV
Pt (atom 31 and its equivalents): n₀ = 8.3836, χ₀ = -0.2395 eV⁻¹, χ = -0.1250 eV⁻¹, U = 3.827 eV
Pt (atom 32 and its equivalents): n₀ = 8.3830, χ₀ = -0.2392 eV⁻¹, χ = -0.1248 eV⁻¹, U = 3.830 eV

U by element, polymorph S2. The U used comes from the state before the last search, as the mean over that element's sites, and the last column is how far it moves when recalculated in that search's lowest state
element  U used (eV)  from             change (eV)
Pt       3.83         linear response  no usable value

Occupation-matrix control in r²SCAN+U, polymorph S2, Pt with 6 electrons: 9 of 9 starts converged, and the lowest 9 end within 1 meV an ion of each other
above lowest (eV an ion)  gap (eV)  moments (μB)
0.0000                    2.17      Pt |m| 0.00 to 0.00

Our DFT code, U-ramping in r²SCAN+U, polymorph S2 (some columns)
ramp step   1: up U = 0.0000 eV  F+E_penalty+E_count = -177450.52015406 eV  (n_scf = 18, accepted)
ramp step   2: up U = 0.2500 eV  F+E_penalty+E_count = -177450.13859011 eV  (n_scf = 8, accepted)
ramp step   3: up U = 0.5000 eV  F+E_penalty+E_count = -177449.75751726 eV  (n_scf = 8, accepted)
ramp step   4: up U = 1.0000 eV  F+E_penalty+E_count = -177448.99682603 eV  (n_scf = 9, accepted)
ramp step   5: up U = 1.5000 eV  F+E_penalty+E_count = -177448.23804849 eV  (n_scf = 9, accepted)
ramp step   6: up U = 2.2500 eV  F+E_penalty+E_count = -177447.10342137 eV  (n_scf = 9, accepted)
ramp step   7: up U = 3.0000 eV  F+E_penalty+E_count = -177445.97300288 eV  (n_scf = 9, accepted)
ramp step   8: up U = 3.7500 eV  F+E_penalty+E_count = -177444.84678253 eV  (n_scf = 9, accepted)
ramp step   9: up U = 3.8300 eV  F+E_penalty+E_count = -177444.72690079 eV  (n_scf = 7, accepted)

The routes to the ground state at that U, polymorph S2. Each is named for its start, which the run is free to leave. The fillings tried have the nominal charge's count of electrons, or one within an electron of it. Where none of them beat the state that the search began with, an element's lowest filling is that state's
route                          E (eV)        gap (eV)  moments (μB)
lowest of all                  -177444.7269  2.169     Pt +0.00,+0.00,-0.00
each element's lowest filling  -177444.7269  2.169     Pt +0.00,-0.00,+0.00
Our code's search              -177444.7269  2.169     Pt +0.00,+0.00,+0.00
U-ramping                      -177444.7269  2.169     Pt +0.00,+0.00,-0.00

Starting structure, polymorph S3, as r²SCAN+rVV10 relaxed it
atoms  volume (Å³ an atom)
28     27.445

Our DFT code, linear response in r²SCAN+U, polymorph S3, in a first state, with U in = Pt 4.0 eV, cell repeated 2×1×1
Crystal: 56 atoms, lattice volume = 1536.942 Å³
Pt (atom 20 and its equivalents): n₀ = 8.3909, χ₀ = -0.2395 eV⁻¹, χ = -0.1248 eV⁻¹, U = 3.838 eV
Pt (atom 21 and its equivalents): n₀ = 8.4008, χ₀ = -0.2398 eV⁻¹, χ = -0.1243 eV⁻¹, U = 3.876 eV

U by element, polymorph S3. The U used comes from the state before the last search, as the mean over that element's sites, and the last column is how far it moves when recalculated in that search's lowest state
element  U used (eV)  from             change (eV)
Pt       3.86         linear response  no usable value

Occupation-matrix control in r²SCAN+U, polymorph S3, Pt with 6 electrons: 9 of 9 starts converged, and the lowest 9 end within 1 meV an ion of each other
above lowest (eV an ion)  gap (eV)  moments (μB)
0.0000                    1.80      Pt +0.00,-0.00

Our DFT code, U-ramping in r²SCAN+U, polymorph S3 (some columns)
ramp step   1: up U = 0.0000 eV  F+E_penalty+E_count = -118300.36143980 eV  (n_scf = 17, accepted)
ramp step   2: up U = 0.2500 eV  F+E_penalty+E_count = -118300.10859514 eV  (n_scf = 7, accepted)
ramp step   3: up U = 0.5000 eV  F+E_penalty+E_count = -118299.85605832 eV  (n_scf = 8, accepted)
ramp step   4: up U = 1.0000 eV  F+E_penalty+E_count = -118299.35190002 eV  (n_scf = 9, accepted)
ramp step   5: up U = 1.5000 eV  F+E_penalty+E_count = -118298.84895180 eV  (n_scf = 9, accepted)
ramp step   6: up U = 2.2500 eV  F+E_penalty+E_count = -118298.09678194 eV  (n_scf = 9, accepted)
ramp step   7: up U = 3.0000 eV  F+E_penalty+E_count = -118297.34730951 eV  (n_scf = 9, accepted)
ramp step   8: up U = 3.7500 eV  F+E_penalty+E_count = -118296.60054796 eV  (n_scf = 9, accepted)
ramp step   9: up U = 3.8600 eV  F+E_penalty+E_count = -118296.49125267 eV  (n_scf = 7, accepted)

The routes to the ground state at that U, polymorph S3. Each is named for its start, which the run is free to leave. The fillings tried have the nominal charge's count of electrons, or one within an electron of it. Where none of them beat the state that the search began with, an element's lowest filling is that state's
route                          E (eV)         gap (eV)  moments (μB)
lowest of all                  -118296.49125  1.805     Pt +0.00,+0.00
each element's lowest filling  -118296.49125  1.805     Pt +0.00,+0.00
Our code's search              -118296.49125  1.805     Pt +0.00,+0.00
U-ramping                      -118296.49125  1.805     Pt +0.00,+0.00

Starting structure, polymorph S4, as r²SCAN+rVV10 relaxed it
atoms  volume (Å³ an atom)
42     26.847

Our DFT code, linear response in r²SCAN+U, polymorph S4, in a first state, with U in = Pt 4.0 eV, cell repeated 1×1×1
Crystal: 42 atoms, lattice volume = 1127.569 Å³
Pt (atom 30 and its equivalents): n₀ = 8.3837, χ₀ = -0.2408 eV⁻¹, χ = -0.1252 eV⁻¹, U = 3.835 eV
Pt (atom 31 and its equivalents): n₀ = 8.3833, χ₀ = -0.2399 eV⁻¹, χ = -0.1251 eV⁻¹, U = 3.827 eV
Pt (atom 32 and its equivalents): n₀ = 8.3819, χ₀ = -0.2389 eV⁻¹, χ = -0.1249 eV⁻¹, U = 3.820 eV

U by element, polymorph S4. The U used comes from the state before the last search, as the mean over that element's sites, and the last column is how far it moves when recalculated in that search's lowest state
element  U used (eV)  from             change (eV)
Pt       3.83         linear response  no usable value

Occupation-matrix control in r²SCAN+U, polymorph S4, Pt with 6 electrons: 9 of 9 starts converged, and the lowest 9 end within 1 meV an ion of each other
above lowest (eV an ion)  gap (eV)  moments (μB)
0.0000                    2.11      Pt |m| 0.00 to 0.00

Our DFT code, U-ramping in r²SCAN+U, polymorph S4 (some columns)
ramp step   1: up U = 0.0000 eV  F+E_penalty+E_count = -177450.46943133 eV  (n_scf = 18, accepted)
ramp step   2: up U = 0.2500 eV  F+E_penalty+E_count = -177450.08778977 eV  (n_scf = 8, accepted)
ramp step   3: up U = 0.5000 eV  F+E_penalty+E_count = -177449.70664268 eV  (n_scf = 8, accepted)
ramp step   4: up U = 1.0000 eV  F+E_penalty+E_count = -177448.94581243 eV  (n_scf = 9, accepted)
ramp step   5: up U = 1.5000 eV  F+E_penalty+E_count = -177448.18690747 eV  (n_scf = 9, accepted)
ramp step   6: up U = 2.2500 eV  F+E_penalty+E_count = -177447.05210880 eV  (n_scf = 9, accepted)
ramp step   7: up U = 3.0000 eV  F+E_penalty+E_count = -177445.92153988 eV  (n_scf = 9, accepted)
ramp step   8: up U = 3.7500 eV  F+E_penalty+E_count = -177444.79518810 eV  (n_scf = 9, accepted)
ramp step   9: up U = 3.8300 eV  F+E_penalty+E_count = -177444.67529339 eV  (n_scf = 7, accepted)

The routes to the ground state at that U, polymorph S4. Each is named for its start, which the run is free to leave. The fillings tried have the nominal charge's count of electrons, or one within an electron of it. Where none of them beat the state that the search began with, an element's lowest filling is that state's
route                          E (eV)         gap (eV)  moments (μB)
lowest of all                  -177444.67529  2.106     Pt +0.00,-0.00,-0.00
each element's lowest filling  -177444.67529  2.105     Pt +0.00,+0.00,+0.00
Our code's search              -177444.67529  2.106     Pt +0.00,+0.00,+0.00
U-ramping                      -177444.67529  2.106     Pt +0.00,-0.00,-0.00

Starting structure, polymorph S5, as r²SCAN+rVV10 relaxed it
atoms  volume (Å³ an atom)
28     26.752

Our DFT code, linear response in r²SCAN+U, polymorph S5, in a first state, with U in = Pt 4.0 eV, cell repeated 1×1×1
Crystal: 28 atoms, lattice volume = 749.066 Å³
Pt (atom 20 and its equivalents): n₀ = 8.3831, χ₀ = -0.2396 eV⁻¹, χ = -0.1250 eV⁻¹, U = 3.824 eV
Pt (atom 21 and its equivalents): n₀ = 8.3915, χ₀ = -0.2404 eV⁻¹, χ = -0.1248 eV⁻¹, U = 3.855 eV

U by element, polymorph S5. The U used comes from the state before the last search, as the mean over that element's sites, and the last column is how far it moves when recalculated in that search's lowest state
element  U used (eV)  from             change (eV)
Pt       3.84         linear response  no usable value

Occupation-matrix control in r²SCAN+U, polymorph S5, Pt with 6 electrons: 9 of 9 starts converged, and the lowest 9 end within 1 meV an ion of each other
above lowest (eV an ion)  gap (eV)  moments (μB)
0.0000                    1.65      Pt +0.00,+0.00

Our DFT code, U-ramping in r²SCAN+U, polymorph S5 (some columns)
ramp step   1: up U = 0.0000 eV  F+E_penalty+E_count = -118300.20413568 eV  (n_scf = 17, accepted)
ramp step   2: up U = 0.2500 eV  F+E_penalty+E_count = -118299.95055267 eV  (n_scf = 8, accepted)
ramp step   3: up U = 0.5000 eV  F+E_penalty+E_count = -118299.69727877 eV  (n_scf = 8, accepted)
ramp step   4: up U = 1.0000 eV  F+E_penalty+E_count = -118299.19164977 eV  (n_scf = 9, accepted)
ramp step   5: up U = 1.5000 eV  F+E_penalty+E_count = -118298.68723476 eV  (n_scf = 9, accepted)
ramp step   6: up U = 2.2500 eV  F+E_penalty+E_count = -118297.93286965 eV  (n_scf = 9, accepted)
ramp step   7: up U = 3.0000 eV  F+E_penalty+E_count = -118297.18120407 eV  (n_scf = 9, accepted)
ramp step   8: up U = 3.7500 eV  F+E_penalty+E_count = -118296.43224665 eV  (n_scf = 9, accepted)
ramp step   9: up U = 3.8400 eV  F+E_penalty+E_count = -118296.34255491 eV  (n_scf = 7, accepted)

The routes to the ground state at that U, polymorph S5. Each is named for its start, which the run is free to leave. The fillings tried have the nominal charge's count of electrons, or one within an electron of it. Where none of them beat the state that the search began with, an element's lowest filling is that state's
route                          E (eV)         gap (eV)  moments (μB)
lowest of all                  -118296.34255  1.647     Pt -0.00,+0.00
each element's lowest filling  -118296.34255  1.647     Pt +0.00,+0.00
Our code's search              -118296.34255  1.647     Pt +0.00,+0.00
U-ramping                      -118296.34255  1.647     Pt -0.00,+0.00

Starting structure, polymorph S7, as r²SCAN+rVV10 relaxed it
atoms  volume (Å³ an atom)
28     25.233

Our DFT code, linear response in r²SCAN+U, polymorph S7, in a first state, with U in = Pt 4.0 eV, cell repeated 1×1×1
Crystal: 28 atoms, lattice volume = 706.515 Å³
Pt (atom 20 and its equivalents): n₀ = 8.3931, χ₀ = -0.2399 eV⁻¹, χ = -0.1245 eV⁻¹, U = 3.864 eV

U by element, polymorph S7. The U used comes from the state before the last search, as the mean over that element's sites, and the last column is how far it moves when recalculated in that search's lowest state
element  U used (eV)  from             change (eV)
Pt       3.86         linear response  no usable value

Occupation-matrix control in r²SCAN+U, polymorph S7, Pt with 6 electrons: 9 of 9 starts converged, and the lowest 9 end within 1 meV an ion of each other
above lowest (eV an ion)  gap (eV)  moments (μB)
0.0000                    2.09      Pt +0.00,+0.00

Our DFT code, U-ramping in r²SCAN+U, polymorph S7 (some columns)
ramp step   1: up U = 0.0000 eV  F+E_penalty+E_count = -118300.05556823 eV  (n_scf = 18, accepted)
ramp step   2: up U = 0.2500 eV  F+E_penalty+E_count = -118299.80171687 eV  (n_scf = 8, accepted)
ramp step   3: up U = 0.5000 eV  F+E_penalty+E_count = -118299.54819223 eV  (n_scf = 8, accepted)
ramp step   4: up U = 1.0000 eV  F+E_penalty+E_count = -118299.04211245 eV  (n_scf = 9, accepted)
ramp step   5: up U = 1.5000 eV  F+E_penalty+E_count = -118298.53731112 eV  (n_scf = 9, accepted)
ramp step   6: up U = 2.2500 eV  F+E_penalty+E_count = -118297.78248014 eV  (n_scf = 9, accepted)
ramp step   7: up U = 3.0000 eV  F+E_penalty+E_count = -118297.03047662 eV  (n_scf = 9, accepted)
ramp step   8: up U = 3.7500 eV  F+E_penalty+E_count = -118296.28130141 eV  (n_scf = 9, accepted)
ramp step   9: up U = 3.8600 eV  F+E_penalty+E_count = -118296.17166129 eV  (n_scf = 7, accepted)

The routes to the ground state at that U, polymorph S7. Each is named for its start, which the run is free to leave. The fillings tried have the nominal charge's count of electrons, or one within an electron of it. Where none of them beat the state that the search began with, an element's lowest filling is that state's
route                          E (eV)         gap (eV)  moments (μB)
lowest of all                  -118296.17166  2.094     Pt +0.00,+0.00
each element's lowest filling  -118296.17166  2.094     Pt +0.00,+0.00
Our code's search              -118296.17166  2.094     Pt +0.00,+0.00
U-ramping                      -118296.17166  2.094     Pt +0.00,+0.00

Starting structure, polymorph S8, as r²SCAN+rVV10 relaxed it
atoms  volume (Å³ an atom)
56     26.957

Our DFT code, linear response in r²SCAN+U, polymorph S8, in a first state, with U in = Pt 4.0 eV, cell repeated 1×1×1
Crystal: 56 atoms, lattice volume = 1509.619 Å³
Pt (atom 40 and its equivalents): n₀ = 8.3811, χ₀ = -0.2394 eV⁻¹, χ = -0.1250 eV⁻¹, U = 3.824 eV
Pt (atom 41 and its equivalents): n₀ = 8.3821, χ₀ = -0.2411 eV⁻¹, χ = -0.1253 eV⁻¹, U = 3.832 eV
Pt (atom 42 and its equivalents): n₀ = 8.3821, χ₀ = -0.2378 eV⁻¹, χ = -0.1245 eV⁻¹, U = 3.824 eV

U by element, polymorph S8. The U used comes from the state before the last search, as the mean over that element's sites, and the last column is how far it moves when recalculated in that search's lowest state
element  U used (eV)  from             change (eV)
Pt       3.83         linear response  no usable value

Occupation-matrix control in r²SCAN+U, polymorph S8, Pt with 6 electrons: 9 of 9 starts converged, and the lowest 9 end within 1 meV an ion of each other
above lowest (eV an ion)  gap (eV)  moments (μB)
0.0000                    2.03      Pt |m| 0.00 to 0.00

Our DFT code, U-ramping in r²SCAN+U, polymorph S8 (some columns)
ramp step   1: up U = 0.0000 eV  F+E_penalty+E_count = -236600.52054181 eV  (n_scf = 18, accepted)
ramp step   2: up U = 0.2500 eV  F+E_penalty+E_count = -236600.01137909 eV  (n_scf = 8, accepted)
ramp step   3: up U = 0.5000 eV  F+E_penalty+E_count = -236599.50288644 eV  (n_scf = 8, accepted)
ramp step   4: up U = 1.0000 eV  F+E_penalty+E_count = -236598.48788231 eV  (n_scf = 9, accepted)
ramp step   5: up U = 1.5000 eV  F+E_penalty+E_count = -236597.47547984 eV  (n_scf = 9, accepted)
ramp step   6: up U = 2.2500 eV  F+E_penalty+E_count = -236595.96167625 eV  (n_scf = 9, accepted)
ramp step   7: up U = 3.0000 eV  F+E_penalty+E_count = -236594.45356750 eV  (n_scf = 9, accepted)
ramp step   8: up U = 3.7500 eV  F+E_penalty+E_count = -236592.95112695 eV  (n_scf = 9, accepted)
ramp step   9: up U = 3.8300 eV  F+E_penalty+E_count = -236592.79120161 eV  (n_scf = 7, accepted)

The routes to the ground state at that U, polymorph S8. Each is named for its start, which the run is free to leave. The fillings tried have the nominal charge's count of electrons, or one within an electron of it. Where none of them beat the state that the search began with, an element's lowest filling is that state's
route                          E (eV)        gap (eV)  moments (μB)
lowest of all                  -236592.7912  2.026     Pt +0.00,+0.00,+0.00,+0.00
each element's lowest filling  -236592.7912  2.026     Pt -0.00,-0.00,+0.00,-0.00
Our code's search              -236592.7912  2.026     Pt +0.00,+0.00,+0.00,+0.00
U-ramping                      -236592.7912  2.026     Pt +0.00,+0.00,+0.00,+0.00
